# A search for the whole electrode reaction for S6: K2Tl2Ag2Sn9Au3Cl27

Its self-consistent runs, the preliminary ones and those for corrections included. Energies and band edges depend on the cutoff and k-points, and different programs and functionals share no zero
| Program | Functional | Cutoff (eV) | Cell | Å³/atom | k-points | Energy (eV) | Pressure (GPa) | Largest force (eV/Å) |
| --- | --- | --- | --- | --- | --- | --- | --- | --- |
| VASP | r2scan+rvv10 (spin) | 500 | Ag1Au3 | 17.686 | 10 | −167.12751 |  | 0.0000 |
| VASP | r2scan+rvv10 | 600 | Ag1Au3 | 17.173 | 10 | −167.26592 | −0.050 | 0.0000 |
| VASP | r2scan+rvv10 (spin) | 500 | Ag1Au3 | 17.173 | 28 | −167.25252 |  | 0.0000 |
| VASP | r2scan+rvv10 | 500 | Ag1Au3 | 17.173 | 28 | −167.25252 |  | 0.0000 |
| VASP | r2scan+rvv10 | 600 | Ag1Au3 | 17.173 | 70 | −167.28476 | −0.105 | 0.0000 |
| VASP | r2scan+rvv10 (spin) | 500 | Ag1Cl1 | 21.444 | 10 | −25.80402 |  | 0.0000 |
| VASP | r2scan+rvv10 | 600 | Ag1Cl1 | 20.829 | 8 | −25.82017 | 0.023 | 0.0000 |
| VASP | r2scan+rvv10 | 600 | Ag1Cl1 | 20.829 | 29 | −25.83056 | 0.046 | 0.0000 |
| VASP | r2scan+rvv10 (spin) | 500 | Sn4Cl8 | 27.847 | 8 | −157.57298 |  | 0.0579 |
| VASP | r2scan+rvv10 | 600 | Sn4Cl8 | 26.199 | 6 | −157.63218 | 0.082 | 0.0134 |
| VASP | r2scan+rvv10 | 600 | Sn4Cl8 | 26.199 | 20 | −157.66747 | 0.084 | 0.0335 |
| VASP | r2scan+rvv10 (spin) | 500 | K4Sn2Cl12 | 28.608 | 6 | −182.03027 |  | 0.0169 |
| VASP | r2scan+rvv10 | 600 | K4Sn2Cl12 | 26.981 | 5 | −182.13282 | 0.062 | 0.0134 |
| VASP | r2scan+rvv10 | 600 | K4Sn2Cl12 | 26.981 | 18 | −182.13374 | 0.131 | 0.0120 |
| VASP | r2scan+rvv10 (spin) | 500 | Tl2Sn1Cl6 | 27.966 | 4 | −175.57515 |  | 0.0489 |
| VASP | r2scan+rvv10 | 600 | Tl2Sn1Cl6 | 26.741 | 3 | −175.62419 | 0.006 | 0.0016 |
| VASP | r2scan+rvv10 | 600 | Tl2Sn1Cl6 | 26.741 | 10 | −175.62311 | 0.056 | 0.0001 |
| VASP | r2scan+rvv10 (spin) | 500 | Li16Ag10 | 16.644 | 4 | −255.78472 |  | 0.0268 |
| VASP | r2scan+rvv10 | 600 | Li16Ag10 | 16.288 | 4 | −256.07207 | 0.005 | 0.0150 |
| VASP | r2scan+rvv10 (spin) | 500 | Li16Ag10 | 16.288 | 8 | −255.66946 |  | 0.0608 |
| VASP | r2scan+rvv10 | 500 | Li16Ag10 | 16.288 | 8 | −255.66945 |  | 0.0631 |
| VASP | r2scan+rvv10 | 600 | Li16Ag10 | 16.288 | 10 | −255.95654 | 0.003 | 0.0563 |
| VASP | r2scan+rvv10 (spin) | 500 | Li3Au1 | 15.498 | 8 | −63.04954 |  | 0.0000 |
| VASP | r2scan+rvv10 | 600 | Li3Au1 | 15.122 | 10 | −63.08870 | 0.014 | 0.0000 |
| VASP | r2scan+rvv10 | 600 | Li3Au1 | 15.122 | 72 | −63.06380 | −0.080 | 0.0000 |
| VASP | r2scan+rvv10 (spin) | 500 | K1Cl1 | 31.008 | 8 | −18.44474 |  | 0.0000 |
| VASP | r2scan+rvv10 | 600 | K1Cl1 | 30.236 | 8 | −18.45050 | 0.006 | 0.0000 |
| VASP | r2scan+rvv10 | 600 | K1Cl1 | 30.236 | 20 | −18.45070 | 0.048 | 0.0000 |
| VASP | r2scan+rvv10 (spin) | 500 | Li1Cl1 | 16.998 | 10 | −14.03082 |  | 0.0000 |
| VASP | r2scan+rvv10 | 600 | Li1Cl1 | 16.451 | 10 | −14.03993 | −0.006 | 0.0000 |
| VASP | r2scan+rvv10 | 600 | Li1Cl1 | 16.451 | 35 | −14.04104 | 0.012 | 0.0000 |
| VASP | r2scan+rvv10 (spin) | 500 | Li30Sn8 | 18.597 | 3 | −331.44023 |  | 0.0499 |
| VASP | r2scan+rvv10 | 600 | Li30Sn8 | 18.611 | 4 | −331.71200 | 0.066 | 0.0054 |
| VASP | r2scan+rvv10 | 600 | Li30Sn8 | 18.611 | 8 | −331.67469 | −0.023 | 0.0121 |
| VASP | r2scan+rvv10 (spin) | 500 | Li26Tl6 | 18.381 | 3 | −428.03733 |  | 0.1076 |
| VASP | r2scan+rvv10 | 600 | Li26Tl6 | 18.016 | 3 | −428.42109 | 0.024 | 0.0071 |
| VASP | r2scan+rvv10 | 600 | Li26Tl6 | 18.016 | 10 | −428.09430 | −0.121 | 0.0305 |
| VASP | r2scan+rvv10 (spin) | 500 | Li5Au2 | 15.244 | 18 | −121.87519 |  | 0.0355 |
| VASP | r2scan+rvv10 | 600 | Li5Au2 | 15.053 | 23 | −121.94697 | −0.045 | 0.0114 |
| VASP | r2scan+rvv10 | 600 | Li5Au2 | 15.053 | 134 | −121.90427 | −0.083 | 0.0277 |
| VASP | r2scan+rvv10 (spin) | 500 | Li3Tl1 | 18.099 | 8 | −65.79491 |  | 0.0000 |
| VASP | r2scan+rvv10 (spin) | 600 | Li3Tl1 | 18.145 | 10 | −65.77781 | 0.000 | 0.0000 |
| VASP | r2scan+rvv10 (spin) | 600 | Li3Tl1 | 18.147 | 10 | −65.77781 | −0.007 | 0.0000 |
| VASP | r2scan+rvv10 | 600 | Li3Tl1 | 18.145 | 72 | −65.81104 | −0.149 | 0.0000 |
| VASP | r2scan+rvv10 (spin) | 500 | Li2Ag1Au1 | 15.154 | 8 | −77.73357 |  | 0.0000 |
| VASP | r2scan+rvv10 | 600 | Li2Ag1Au1 | 14.750 | 10 | −77.70349 | 0.022 | 0.0000 |
| VASP | r2scan+rvv10 (spin) | 500 | Li2Ag1Au1 | 14.750 | 22 | −77.71330 |  | 0.0000 |
| VASP | r2scan+rvv10 | 500 | Li2Ag1Au1 | 14.750 | 22 | −77.71330 |  | 0.0000 |
| VASP | r2scan+rvv10 | 600 | Li2Ag1Au1 | 14.750 | 72 | −77.70596 | 0.132 | 0.0000 |
| VASP | r2scan+rvv10 (spin) | 500 | Au4Li8 | 15.184 | 12 | −235.22812 |  | 0.0516 |
| VASP | r2scan+rvv10 | 600 | Au4Li8 | 14.967 | 16 | −235.32774 | −0.002 | 0.0177 |
| VASP | r2scan+rvv10 (spin) | 500 | Au4Li8 | 14.967 | 36 | −235.15773 |  | 0.0253 |
| VASP | r2scan+rvv10 | 500 | Au4Li8 | 14.967 | 36 | −235.15773 |  | 0.0251 |
| VASP | r2scan+rvv10 | 600 | Au4Li8 | 14.967 | 54 | −235.21180 | −0.124 | 0.0267 |
| VASP | r2scan+rvv10 (spin) | 500 | Li14Sn4 | 17.565 | 8 | −161.37036 |  | 0.0794 |
| VASP | r2scan+rvv10 | 600 | Li14Sn4 | 17.584 | 11 | −161.52175 | −0.001 | 0.0246 |
| VASP | r2scan+rvv10 | 600 | Li14Sn4 | 17.584 | 33 | −161.52746 | −0.138 | 0.0594 |
| VASP | r2scan+rvv10 (spin) | 500 | Li6Au2Ag2 | 15.642 | 12 | −163.82124 |  | 0.0757 |
| VASP | r2scan+rvv10 | 600 | Li6Au2Ag2 | 15.376 | 18 | −163.88803 | −0.022 | 0.0131 |
| VASP | r2scan+rvv10 (spin) | 500 | Li6Au2Ag2 | 15.376 | 50 | −163.78425 |  | 0.0553 |
| VASP | r2scan+rvv10 | 500 | Li6Au2Ag2 | 15.376 | 50 | −163.78425 |  | 0.0631 |
| VASP | r2scan+rvv10 | 600 | Li6Au2Ag2 | 15.376 | 94 | −163.86981 | 0.074 | 0.0458 |
